# Optical properties: In2Ni3Si3, polymorph S4

The nominal charges in In2Ni3Si3 are In +3, Ni +2 and Si -4.

Optical properties of In2Ni3Si3 in polymorph S4
Structure: S4 (P1), 64 atoms
Method: independent electrons in r²SCAN+rVV10, with an assumed damping of 0.1 eV
Left out: excitons, local fields (not in the ±; a field response has them), transitions that need a phonon, spin–orbit coupling in the spectrum, bands over 20 eV up, off-diagonal parts between bands

VASP, squared plasma energy along x, y, z (eV²; no gap; filling smeared by 0.2 eV; no spin)
2×2×2: 0.000, 0.000, 0.000
3×2×2: 4.730, 13.166, 4.489
4×2×2: 13.244, 7.102, 0.887
mean without 2×2×2, where symmetry cancels every velocity: 8.987, 10.134, 2.688
used in its place: principal plasma energies from a separate interpolation of the bands in BoltzTraP2 (their errors aren't in the ± below), along their own axes: 1.489 eV along (0.69, -0.03, 0.73), 1.723 eV along (0.72, -0.04, -0.69) and 2.947 eV along (0.05, 1.00, -0.01)
no free electrons' plasma edge (ε₁ is already positive at 0.1 eV) along: x, y, z

Colour of reflected daylight (CIELAB)
L* 83, a* 1, b* 2

Values (of the mean spectrum of three close k-meshes; ± is their scatter, and at least the last digit; the count along a₂ and a₃ wasn't varied)
Plasma energy of the free electrons, as a root mean square (eV): 2.15
Least principal plasma energy (eV): 1.49
Greatest principal plasma energy (eV): 2.95
Reflectance at 193 nm (%): 51.3 ± 0.6
Reflectance at 450 nm (%): 59.7 ± 2.7
Reflectance at 589 nm (%): 62.6 ± 2.0
Reflectance at 1550 nm (%): 75.2 ± 3.3

Wall time and hardware
Rough PBE steps, only to start the orbitals (for the spectrum), in VASP at 600 eV, 64 atoms of S4 (P1), 36 k-points, 435 bands: 7483 s on 60 CPU cores (Intel(R) Xeon(R) Processor)
r²SCAN+rVV10, self-consistent (for the spectrum), in VASP at 600 eV, 64 atoms of S4 (P1), 36 k-points, 435 bands: 8674 s on 60 CPU cores (Intel(R) Xeon(R) Processor)
r²SCAN+rVV10, dielectric function at the held density (for the spectrum; 2 runs of its k-mesh series together), in VASP at 600 eV, 64 atoms of S4 (P1), 8 k-points, 660 bands: 1976 s on 60 CPU cores (Intel(R) Xeon(R) Processor)
r²SCAN+rVV10, dielectric function at the held density (for the spectrum), in VASP at 600 eV, 64 atoms of S4 (P1), 12 k-points, 660 bands: 1378 s on 60 CPU cores (Intel(R) Xeon(R) Processor)
